# A shear to the peak of the stress for S1: Ba2AuF7

Its self-consistent runs. A gap that is reported also takes in k-points off these meshes
| Program | Functional | Cutoff (eV) | Cell | Å³/atom | k-points | Energy (eV) | Band edges on its mesh (eV) | Pressure (GPa) | Largest force (eV/Å) |
| --- | --- | --- | --- | --- | --- | --- | --- | --- | --- |
| Our DFT code | r2scan+rvv10 | 500 | Ba4Au2F14 | 16.204 | 18 | −61521.88900 | 4.6858 6.9639 | −0.089 | 0.0008 |
| Our DFT code | r2scan+rvv10 | 500 | Ba4Au2F14 | 16.366 | 18 | −61521.88005 | 4.5973 6.8550 | −0.555 | 0.0002 |
| Our DFT code | r2scan+rvv10 | 500 | Ba4Au2F14 | 16.366 | 18 | −61521.87940 | 4.5059 6.8504 | −0.576 | 0.0008 |
| Our DFT code | r2scan+rvv10 | 500 | Ba4Au2F14 | 16.366 | 18 | −61521.88006 | 4.5672 6.8547 | −0.529 | 0.0016 |
| Our DFT code | r2scan+rvv10 | 500 | Ba4Au2F14 | 16.172 | 18 | −61521.88921 | 4.7067 6.9863 | 0.003 | 0.0009 |
| Our DFT code | r2scan+rvv10 | 500 | Ba4Au2F14 | 16.076 | 18 | −61521.82379 | 4.7604 7.0573 | 0.273 | 0.0006 |
| Our DFT code | r2scan+rvv10 | 500 | Ba4Au2F14 | 16.168 | 18 | −61521.82546 | 4.6774 6.9931 | −0.014 | 0.0006 |
| Our DFT code | r2scan+rvv10 | 500 | Ba4Au2F14 | 16.164 | 18 | −61521.82547 | 4.6818 6.9961 | −0.001 | 0.0004 |
| Our DFT code | r2scan+rvv10 | 500 | Ba4Au2F14 | 16.154 | 18 | −61521.62759 | 4.6206 7.0320 | 0.320 | 0.0018 |
| Our DFT code | r2scan+rvv10 | 500 | Ba4Au2F14 | 16.269 | 18 | −61521.63101 | 4.5316 6.9566 | −0.015 | 0.0017 |
| Our DFT code | r2scan+rvv10 | 500 | Ba4Au2F14 | 16.265 | 18 | −61521.63107 | 4.5374 6.9596 | 0.001 | 0.0004 |
| Our DFT code | r2scan+rvv10 | 500 | Ba4Au2F14 | 16.365 | 18 | −61521.35452 | 4.3527 6.9564 | 0.330 | 0.0024 |
| Our DFT code | r2scan+rvv10 | 500 | Ba4Au2F14 | 16.473 | 18 | −61521.36097 | 4.2879 6.8895 | 0.039 | 0.0023 |
| Our DFT code | r2scan+rvv10 | 500 | Ba4Au2F14 | 16.487 | 18 | −61521.36156 | 4.2783 6.8811 | 0.004 | 0.0017 |
| Our DFT code | r2scan+rvv10 | 500 | Ba4Au2F14 | 16.710 | 18 | −61521.07313 | 4.0181 6.8192 | 0.116 | 0.0002 |
| Our DFT code | r2scan+rvv10 | 500 | Ba4Au2F14 | 16.763 | 18 | −61521.07773 | 3.9965 6.7871 | −0.013 | 0.0009 |
| Our DFT code | r2scan+rvv10 | 500 | Ba4Au2F14 | 17.041 | 18 | −61520.80903 | 3.7889 6.7003 | 0.023 | 0.0012 |
| Our DFT code | r2scan+rvv10 | 500 | Ba4Au2F14 | 17.036 | 18 | −61520.80565 | 3.7968 6.7081 | 0.042 | 0.0008 |
| Our DFT code | r2scan+rvv10 | 500 | Ba4Au2F14 | 17.052 | 18 | −61520.80304 | 3.7900 6.7004 | 0.001 | 0.0021 |
| Our DFT code | r2scan+rvv10 | 500 | Ba4Au2F14 | 16.376 | 18 | −61521.50156 | 4.4123 6.9163 | −0.031 | 0.0005 |
| Our DFT code | r2scan+rvv10 | 500 | Ba4Au2F14 | 16.365 | 18 | −61521.50125 | 4.4172 6.9227 | −0.004 | 0.0014 |
| Our DFT code | r2scan+rvv10 | 500 | Ba4Au2F14 | 16.426 | 18 | −61521.43221 | 4.3488 6.9010 | −0.007 | 0.0024 |
